# Phonons of Mg2Zn2OF6 in DFT: Mg5Zn4O2F14

Calculated with VASP (r²SCAN+rVV10) and phonopy.

## The displacements

| Run | Atom | Displacement (Å) | Energy above the undisplaced cell (meV) | Restoring force over displacement (eV/Å²) | Electronic steps |
| --- | --- | --- | --- | --- | --- |
| 1 | O 1 | 0.0160 0.0000 0.0120 | 4.07 | 15.207 | 14 |
| 2 | O 1 | 0.0000 0.0200 0.0000 | 3.25 | 14.024 | 12 |
| 3 | F 9 | 0.0160 0.0000 0.0120 | 2.31 | 7.344 | 14 |
| 4 | F 9 | 0.0000 0.0200 0.0000 | 1.42 | 6.733 | 13 |
| 5 | F 13 | 0.0160 0.0000 0.0120 | 2.30 | 6.392 | 19 |
| 6 | F 13 | 0.0000 0.0200 0.0000 | 1.59 | 6.883 | 12 |
| 7 | F 17 | 0.0160 0.0000 0.0120 | 2.44 | 7.872 | 14 |
| 8 | F 17 | 0.0000 0.0200 0.0000 | 1.92 | 8.250 | 14 |
| 9 | F 25 | 0.0160 0.0000 0.0120 | 2.60 | 7.424 | 17 |
| 10 | F 25 | 0.0000 0.0200 0.0000 | 1.84 | 7.943 | 17 |
| 11 | F 33 | 0.0160 0.0000 0.0120 | 2.56 | 7.594 | 15 |
| 12 | F 33 | 0.0000 0.0200 0.0000 | 1.64 | 8.479 | 13 |
| 13 | F 41 | 0.0160 0.0000 0.0120 | 2.59 | 7.935 | 13 |
| 14 | F 41 | 0.0000 0.0200 0.0000 | 1.48 | 8.634 | 14 |
| 15 | Mg 57 | 0.0160 0.0000 0.0120 | 3.57 | 12.843 | 12 |
| 16 | Mg 57 | 0.0000 0.0200 0.0000 | 2.17 | 11.199 | 17 |
| 17 | Mg 65 | 0.0160 0.0000 0.0120 | 3.51 | 12.777 | 16 |
| 18 | Mg 65 | 0.0000 0.0200 0.0000 | 2.34 | 10.945 | 15 |
| 19 | Zn 73 | 0.0160 0.0000 0.0120 | 3.51 | 10.584 | 16 |
| 20 | Zn 73 | 0.0000 0.0200 0.0000 | 2.58 | 12.025 | 19 |
| 21 | Zn 81 | 0.0160 0.0000 0.0120 | 3.89 | 14.508 | 13 |
| 22 | Zn 81 | 0.0000 0.0200 0.0000 | 1.55 | 8.386 | 16 |
| 23 | O 1 | −0.0160 0.0000 −0.0120 | 4.25 | 16.444 | 19 |
| 24 | O 1 | 0.0000 −0.0200 0.0000 | 2.34 | 13.847 | 14 |
| 25 | F 9 | −0.0160 0.0000 −0.0120 | 2.50 | 6.919 | 17 |
| 26 | F 9 | 0.0000 −0.0200 0.0000 | 1.32 | 6.954 | 16 |
| 27 | F 13 | −0.0160 0.0000 −0.0120 | 2.30 | 6.790 | 14 |
| 28 | F 13 | 0.0000 −0.0200 0.0000 | 1.24 | 7.076 | 12 |
| 29 | F 17 | −0.0160 0.0000 −0.0120 | 2.61 | 7.487 | 18 |
| 30 | F 17 | 0.0000 −0.0200 0.0000 | 1.47 | 8.443 | 13 |
| 31 | F 25 | −0.0160 0.0000 −0.0120 | 2.44 | 7.842 | 14 |
| 32 | F 25 | 0.0000 −0.0200 0.0000 | 1.41 | 8.371 | 11 |
| 33 | F 33 | −0.0160 0.0000 −0.0120 | 2.54 | 8.013 | 15 |
| 34 | F 33 | 0.0000 −0.0200 0.0000 | 1.77 | 8.469 | 12 |
| 35 | F 41 | −0.0160 0.0000 −0.0120 | 2.15 | 7.517 | 18 |
| 36 | F 41 | 0.0000 −0.0200 0.0000 | 1.92 | 8.368 | 14 |
| 37 | Mg 57 | −0.0160 0.0000 −0.0120 | 3.56 | 12.830 | 15 |
| 38 | Mg 57 | 0.0000 −0.0200 0.0000 | 2.33 | 11.210 | 12 |
| 39 | Mg 65 | −0.0160 0.0000 −0.0120 | 3.61 | 12.813 | 13 |
| 40 | Mg 65 | 0.0000 −0.0200 0.0000 | 2.06 | 10.917 | 16 |
| 41 | Zn 73 | −0.0160 0.0000 −0.0120 | 3.12 | 12.153 | 15 |
| 42 | Zn 73 | 0.0000 −0.0200 0.0000 | 2.20 | 12.090 | 15 |
| 43 | Zn 81 | −0.0160 0.0000 −0.0120 | 3.79 | 13.785 | 15 |
| 44 | Zn 81 | 0.0000 −0.0200 0.0000 | 2.01 | 9.305 | 21 |

## The run that the report quotes

```
DAV:   6    -0.655837682443E+03   -0.47436E-03   -0.10595E-02  4944   0.142E+00    0.601E-02
DAV:   7    -0.655837681470E+03    0.97302E-06   -0.15556E-03  4576   0.261E-01    0.245E-02
DAV:   8    -0.655837536316E+03    0.14515E-03   -0.13691E-04  4936   0.283E-01    0.137E-02
DAV:   9    -0.655837461358E+03    0.74958E-04   -0.57268E-05  4872   0.253E-01    0.796E-03
DAV:  10    -0.655837439347E+03    0.22011E-04   -0.12019E-04  5536   0.252E-01    0.741E-03
DAV:  11    -0.655837465073E+03   -0.25725E-04   -0.21047E-04  4896   0.981E-02    0.100E-02
DAV:  12    -0.655837465425E+03   -0.35218E-06   -0.96999E-06  2976   0.438E-02
   1 F= -.65583747E+03 E0= -.65583747E+03  d E =-.231864E-12
```

```
  FREE ENERGIE OF THE ION-ELECTRON SYSTEM (eV)
  ---------------------------------------------------
  free  energy   TOTEN  =      -655.83746542 eV

  energy  without entropy=     -655.83746542  energy(sigma->0) =     -655.83746542
 POSITION                                       TOTAL-FORCE (eV/Angst)
 -----------------------------------------------------------------------------------
      4.65541      9.30400      1.70390        -0.000000     -0.302347     -0.021029
      7.75902      9.28400     -2.94784        -0.000686     -0.034043      0.001885
      4.65541      9.28400     -2.94784        -0.000000     -0.029529      0.002140
      7.75902      9.28400      1.70390         0.000686     -0.034043      0.001885
      6.20722      7.47418      4.02978        -0.006744      0.021964     -0.009950
      9.31082      7.47418     -0.62197         0.006744      0.021964     -0.009950
      6.20722      7.47418     -0.62197        -0.004572      0.021964      0.012609
      3.10361      7.47418     -0.62197         0.004572      0.021964      0.012609
     10.86263      4.86210     -0.72686        -0.000000     -0.005463      0.005634
      7.75902      4.86210     -0.72686        -0.000104     -0.005430      0.006847
      4.65541      4.86210     -0.72686        -0.000000     -0.004549      0.008744
      1.55180      4.86210     -0.72686         0.000104     -0.005430      0.006847
      6.20722     10.35563      3.82248         0.015045     -0.014872      0.016075
      9.31082     10.35563     -0.82927        -0.015045     -0.014872      0.016075
      6.20722     10.35563     -0.82927         0.002660     -0.009502     -0.006806
      3.10361     10.35563     -0.82927        -0.002660     -0.009502     -0.006806
     10.86263      0.28072     -0.67346         0.000000     -0.011424      0.011700
      7.75902      0.28072     -0.67346        -0.000019     -0.011429      0.011656
      4.65541      0.28072     -0.67346        -0.000000     -0.011428      0.011640
      1.55180      0.28072     -0.67346         0.000019     -0.011429      0.011656
      6.20722     16.47746      1.65241         0.000084      0.016130      0.010778
      3.10361     16.47746      1.65241        -0.000084      0.016130      0.010778
      6.20722     16.47746     -2.99933        -0.000080      0.015908      0.010811
      9.31082     16.47746      1.65241         0.000080      0.015908      0.010811
      6.20722      2.55212      3.55687        -0.000044     -0.007503     -0.008503
      9.31082      2.55212     -1.09488         0.000044     -0.007503     -0.008503
      6.20722      2.55212     -1.09488        -0.000055     -0.007608     -0.008174
      3.10361      2.55212     -1.09488         0.000055     -0.007608     -0.008174
      4.65541     14.20606      1.23099        -0.000000      0.013186     -0.007801
      7.75902     14.20606     -3.42075        -0.001098      0.012431     -0.007560
      4.65541     14.20606     -3.42075         0.000000      0.011367     -0.007221
      7.75902     14.20606      1.23099         0.001098      0.012431     -0.007560
      4.65541      1.97225      1.22352        -0.000000      0.007431     -0.000604
      7.75902      1.97225     -3.42822         0.000115      0.007294     -0.000618
      4.65541      1.97225     -3.42822        -0.000000      0.007139     -0.000664
      7.75902      1.97225      1.22352        -0.000115      0.007294     -0.000618
      6.20722     14.78592      3.54939         0.000110     -0.002713     -0.001195
      9.31082     14.78592     -1.10235        -0.000110     -0.002713     -0.001195
      6.20722     14.78592     -1.10235        -0.000025     -0.002883     -0.001766
      3.10361     14.78592     -1.10235         0.000025     -0.002883     -0.001766
      6.20722      4.19196      1.63008        -0.001258      0.010055      0.004670
      3.10361      4.19196      1.63008         0.001258      0.010055      0.004670
      6.20722      4.19196     -3.02166         0.000076      0.008428      0.005349
      9.31082      4.19196      1.63008        -0.000076      0.008428      0.005349
     10.86263     12.56622     -0.69579        -0.000000     -0.006838      0.006198
      7.75902     12.56622     -0.69579        -0.000176     -0.005711      0.005919
      4.65541     12.56622     -0.69579        -0.000000     -0.006269      0.003147
      1.55180     12.56622     -0.69579         0.000176     -0.005711      0.005919
      4.65541      6.40255      1.49660        -0.000000      0.036236      0.010027
      7.75902      6.40255     -3.15514         0.000201      0.005466     -0.002375
      4.65541      6.40255     -3.15514        -0.000000      0.005709     -0.002100
      7.75902      6.40255      1.49660        -0.000201      0.005466     -0.002375
      6.20722     11.89608      1.59901         0.019053      0.021776      0.002327
      3.10361     11.89608      1.59901        -0.019053      0.021776      0.002327
      6.20722     11.89608     -3.05273        -0.001125      0.005339      0.007066
      9.31082     11.89608      1.59901         0.001125      0.005339      0.007066
      4.65541     15.62734      2.60102        -0.000000     -0.000940      0.001356
      7.75902     15.62734     -2.05072         0.000272     -0.000350      0.001690
      4.65541     15.62734     -2.05072        -0.000000      0.000150      0.002064
      7.75902     15.62734      2.60102        -0.000272     -0.000350      0.001690
      6.20722      1.13084      0.27515         0.000057     -0.009011      0.001910
      3.10361      1.13084      0.27515        -0.000057     -0.009011      0.001910
      6.20722      1.13084     -4.37659        -0.000033     -0.008817      0.001947
      9.31082      1.13084      0.27515         0.000033     -0.008817      0.001947
      4.65541      3.38720      2.59446        -0.000000     -0.012211      0.005688
      7.75902      3.38720     -2.05728        -0.000528     -0.010834      0.004977
      4.65541      3.38720     -2.05728        -0.000000     -0.010867      0.004273
      7.75902      3.38720      2.59446         0.000528     -0.010834      0.004977
      6.20722     13.37098      0.26859        -0.000695      0.000264      0.008936
      3.10361     13.37098      0.26859         0.000695      0.000264      0.008936
      6.20722     13.37098     -4.38315         0.000245      0.003991      0.003242
      9.31082     13.37098      0.26859        -0.000245      0.003991      0.003242
      6.20722      5.70884      0.30345         0.005405     -0.013204     -0.028294
      3.10361      5.70884      0.30345        -0.005405     -0.013204     -0.028294
      6.20722      5.70884     -4.34829        -0.000242     -0.011926     -0.023294
      9.31082      5.70884      0.30345         0.000242     -0.011926     -0.023294
      4.65541     11.04934      2.62932        -0.000000      0.106020      0.012794
      7.75902     11.04934     -2.02242         0.008036      0.016850     -0.024953
      4.65541     11.04934     -2.02242         0.000000      0.015188     -0.020741
      7.75902     11.04934      2.62932        -0.008036      0.016850     -0.024953
      6.20722      8.99289      0.60806        -0.024356      0.027011      0.018753
      3.10361      8.99289      0.60806         0.024356      0.027011      0.018753
      6.20722      8.99289     -4.04368         0.000462      0.018069      0.002714
      9.31082      8.99289      0.60806        -0.000462      0.018069      0.002714
      4.65541      7.76529      2.93393         0.000000      0.078303     -0.057054
      7.75902      7.76529     -1.71781        -0.000841      0.002551      0.000004
      4.65541      7.76529     -1.71781        -0.000000      0.001828     -0.001548
      7.75902      7.76529      2.93393         0.000841      0.002551      0.000004
 -----------------------------------------------------------------------------------
    total drift:                               -0.000000      0.000284     -0.147266
```

## Frequencies at the wave vectors that the supercell holds, in THz

(0.250, 0.500, 0.000): 2.53 2.53 3.04 3.04 3.75 3.75 4.38 4.38 4.48 4.48 4.68 4.68 4.82 4.82 5.17 5.17 5.48 5.48 5.64 5.64 6.28 6.28 6.76 6.76 7.22 7.22 7.66 7.66 7.98 7.98 8.26 8.26 8.70 8.70 9.51 9.51 10.19 10.19 10.29 10.29 10.50 10.50 11.28 11.28 11.98 11.98 12.10 12.10 12.44 12.44 13.12 13.12 13.86 13.86 14.37 14.37 15.17 15.17 15.40 15.40 16.04 16.04 16.30 16.30 17.34 17.34

(0.500, 0.000, 0.000): 2.69 2.69 3.68 3.68 4.15 4.15 4.43 4.43 4.95 4.95 5.27 5.27 5.67 5.67 5.91 5.91 6.18 6.18 6.31 6.31 6.55 6.55 7.12 7.12 7.33 7.33 7.59 7.59 7.65 7.65 8.80 8.80 8.95 8.95 9.82 9.82 10.13 10.13 10.53 10.53 11.08 11.08 11.25 11.25 12.06 12.06 12.40 12.40 12.63 12.63 13.22 13.22 14.06 14.06 14.51 14.51 14.92 14.92 15.23 15.23 15.31 15.31 15.86 15.86 18.05 18.05
